# Searches of neighbouring compositions: Y2Si3Se3F30

DFT here is VASP in r²SCAN+rVV10. “The potential” is a learned interatomic potential.

SiSeF8, as DFT relaxed it:
P1; a 5.134, b 5.512, c 11.056, α 90.0, β 91.2, γ 115.5
Si 0.000 0.244 0.500
Si 0.005 0.396 0.001
Se 0.289 0.876 0.330
Se 0.709 0.613 0.669
F 0.507 0.145 0.248
F 0.535 0.797 0.717
F 0.957 0.730 0.786
F 0.036 0.752 0.216
F 0.948 0.353 0.637
F 0.461 0.689 0.282
F 0.942 0.491 0.431
F 0.058 0.998 0.569
F 0.643 0.039 0.487
F 0.723 0.438 0.012
F 0.043 0.245 0.114
F 0.977 0.222 0.885
F 0.489 0.340 0.749
F 0.272 0.674 0.991
F 0.356 0.450 0.512
F 0.051 0.136 0.363
Si has 4 or 6 F at 1.56–1.70 Å; Se has 3 F at 1.70–1.71 Å.

The relaxation of SiSeF8 on the coarser k-mesh, printed by the script:
step   energy/eV  volume/Å³  force/(eV/Å)  pressure/GPa  cycles
   1  -143.01637    299.875        1.3258          2.16      12
   2  -143.03068    293.917        1.3467         2.448       9
   3  -143.12107    284.211        0.2022         0.297      13
   4  -143.10905    283.019        0.1951        -0.051      11
   5  -143.12448    284.788        0.0605        -0.007      12
   6  -143.12454    284.954        0.0857        -0.139      10
   7   -143.1252    284.047        0.0389        -0.008      11
   8  -143.12586    283.793        0.0529         0.083      13
   9   -143.1263    283.871        0.0355        -0.202      10
  10  -143.11603    279.572        0.1786         0.112      11
  11  -143.12543    281.867        0.0221         0.072      13
  12  -143.12606    282.349        0.0095         0.047      13

VASP's OSZICAR for SiSeF8, on the final 5×5×2 k-mesh:
       N       E                     dE             d eps       ncg     rms          rms(c)
DAV:   1    -0.143157110908E+03   -0.14316E+03   -0.32684E+00  6664   0.175E+01    0.290E+00
DAV:   2    -0.143128175321E+03    0.28936E-01   -0.16012E-01  7112   0.319E+00    0.236E+00
DAV:   3    -0.143126417462E+03    0.17579E-02   -0.38961E-02  7248   0.112E+00    0.837E-01
DAV:   4    -0.143126179575E+03    0.23789E-03   -0.52823E-03  7192   0.803E-01    0.178E-01
DAV:   5    -0.143126081435E+03    0.98141E-04   -0.54428E-04  7296   0.204E-01    0.364E-02
DAV:   6    -0.143126031364E+03    0.50071E-04   -0.20584E-04  7736   0.152E-01    0.404E-02
DAV:   7    -0.143125991763E+03    0.39601E-04   -0.57745E-05  6896   0.774E-02    0.119E-02
DAV:   8    -0.143125962017E+03    0.29746E-04   -0.48951E-05  6928   0.840E-02    0.130E-02
DAV:   9    -0.143125957603E+03    0.44141E-05   -0.32312E-05  6176   0.461E-02
   1 F= -.14312596E+03 E0= -.14312596E+03  d E =-.264390E-11

YSe3F15, as DFT relaxed it:
P1; a 4.413, b 8.147, c 14.950, α 91.8, β 91.4, γ 90.2
Y 0.562 0.094 0.984
Y 0.550 0.560 0.988
Se 0.516 0.880 0.492
Se 0.239 0.870 0.762
Se 0.516 0.404 0.754
Se 0.466 0.858 0.212
Se 0.199 0.355 0.458
Se 0.672 0.382 0.230
F 0.351 0.893 0.606
F 0.060 0.108 0.982
F 0.510 0.017 0.836
F 0.896 0.438 0.772
F 0.120 0.334 0.570
F 0.741 0.727 0.530
F 0.062 0.844 0.861
F 0.481 0.608 0.834
F 0.936 0.762 0.710
F 0.612 0.240 0.682
F 0.568 0.826 0.985
F 0.501 0.538 0.668
F 0.603 0.038 0.130
F 0.215 0.575 0.474
F 0.062 0.050 0.739
F 0.584 0.631 0.135
F 0.581 0.361 0.482
F 0.361 0.376 0.320
F 0.819 0.532 0.300
F 0.525 0.329 0.060
F 0.049 0.554 0.981
F 0.276 0.722 0.278
F 0.735 0.877 0.391
F 0.170 0.846 0.136
F 0.819 0.221 0.288
F 0.258 0.128 0.448
F 0.010 0.385 0.170
F 0.753 0.030 0.532
F 0.582 0.323 0.896
F 0.294 0.018 0.268
Y has 7 F at 2.17–2.37 Å; Se has 4 F at 1.70–2.04 Å.

The relaxation of YSe3F15 on the coarser k-mesh, printed by the script:
step   energy/eV  volume/Å³  force/(eV/Å)  pressure/GPa  cycles
   1  -299.26659    553.051        1.1667         2.342      10
   2    -299.274    542.053        1.1746         2.876      10
   3  -299.46554    540.871        0.2823         0.295      10
   4  -299.48012    540.917        0.1045        -0.051      11
   5  -299.48499    539.276        0.0946         0.003      11
   6  -299.48601    537.345         0.116          0.04      11
   7   -299.4863      536.2        0.1231        -0.001      11
   8  -299.49266    537.851        0.1019        -0.046      11
   9  -299.49186    538.059        0.0924        -0.018      11
  10  -299.49531    536.641        0.0526         0.011      11
  11  -299.49288    536.075        0.0799        -0.007      11
  12  -299.49671     536.99        0.0268        -0.044      11

VASP's OSZICAR for YSe3F15, on the final 5×3×2 k-mesh:
       N       E                     dE             d eps       ncg     rms          rms(c)
DAV:   1    -0.299610741163E+03   -0.29961E+03   -0.51082E+00  7696   0.169E+01    0.271E+00
DAV:   2    -0.299503531309E+03    0.10721E+00   -0.55190E-01  8416   0.453E+00    0.107E+00
DAV:   3    -0.299501280863E+03    0.22504E-02   -0.75846E-02  8304   0.123E+00    0.694E-01
DAV:   4    -0.299501599173E+03   -0.31831E-03   -0.12122E-02  8720   0.848E-01    0.284E-01
DAV:   5    -0.299500842312E+03    0.75686E-03   -0.27029E-03  8664   0.330E-01    0.115E-01
DAV:   6    -0.299500888900E+03   -0.46588E-04   -0.86720E-04  9096   0.158E-01    0.684E-02
DAV:   7    -0.299500889343E+03   -0.44250E-06   -0.13511E-04  9352   0.762E-02    0.187E-02
DAV:   8    -0.299500881966E+03    0.73768E-05   -0.44610E-05  5616   0.425E-02
   1 F= -.29950088E+03 E0= -.29950088E+03  d E =-.392090E-24

YSe2F11, as DFT relaxed it:
P1; a 5.187, b 5.679, c 13.780, α 88.8, β 87.0, γ 89.5
Y 0.423 0.982 0.492
Y 0.999 0.481 0.520
Se 0.476 0.330 0.728
Se 0.939 0.824 0.281
Se 0.489 0.347 0.105
Se 0.004 0.629 0.908
F 0.749 0.804 0.183
F 0.804 0.578 0.336
F 0.234 0.180 0.798
F 0.610 0.068 0.691
F 0.149 0.214 0.417
F 0.644 0.981 0.342
F 0.210 0.723 0.405
F 0.631 0.316 0.500
F 0.205 0.201 0.604
F 0.794 0.821 0.518
F 0.286 0.695 0.590
F 0.803 0.473 0.672
F 0.215 0.354 0.021
F 0.318 0.134 0.170
F 0.630 0.159 0.023
F 0.757 0.286 0.178
F 0.848 0.833 0.840
F 0.719 0.639 0.995
F 0.288 0.673 0.824
F 0.139 0.826 0.980
F 0.649 0.327 0.832
F 0.165 0.638 0.217
Y has 7 F at 2.17–2.31 Å; Se has 4 F at 1.70–2.00 Å.

The relaxation of YSe2F11 on the coarser k-mesh, printed by the script:
step   energy/eV  volume/Å³  force/(eV/Å)  pressure/GPa  cycles
   1  -230.23062    422.337        1.1911         2.118      10
   2   -230.2498    413.945         1.208         2.396      11
   3  -230.37179    404.883        0.4144         0.702      12
   4  -230.38965    408.602        0.2013        -0.174      12
   5  -230.40143    406.758        0.0694         0.041      11
   6  -230.40271    404.097        0.0764        -0.021      11
   7  -230.40502    404.931        0.0698         0.009      11
   8  -230.40439     406.63        0.0526         0.022      12
   9  -230.40714    405.262        0.0268        -0.015      11

VASP's OSZICAR for YSe2F11, on the final 5×4×2 k-mesh:
       N       E                     dE             d eps       ncg     rms          rms(c)
DAV:   1    -0.230490478668E+03   -0.23049E+03   -0.36534E+00  8036   0.171E+01    0.252E+00
DAV:   2    -0.230415227129E+03    0.75252E-01   -0.56179E-01  8704   0.591E+00    0.103E+00
DAV:   3    -0.230410151880E+03    0.50752E-02   -0.62402E-02  8704   0.147E+00    0.608E-01
DAV:   4    -0.230409240587E+03    0.91129E-03   -0.11043E-02  9232   0.905E-01    0.287E-01
DAV:   5    -0.230407352987E+03    0.18876E-02   -0.25182E-03  9408   0.558E-01    0.120E-01
DAV:   6    -0.230407151025E+03    0.20196E-03   -0.18528E-03  9256   0.321E-01    0.827E-02
DAV:   7    -0.230407058093E+03    0.92932E-04   -0.48613E-04  9952   0.149E-01    0.229E-02
DAV:   8    -0.230407019792E+03    0.38302E-04   -0.12172E-04  9136   0.987E-02    0.239E-02
DAV:   9    -0.230407016020E+03    0.37721E-05   -0.80181E-05  8744   0.580E-02
   1 F= -.23040702E+03 E0= -.23040702E+03  d E =-.273581E-34

The lowest of them:
P-1; a 5.392, b 5.710, c 8.012, α 70.1, β 73.1, γ 63.5
Si 1g 0.000 0.500 0.500
Se 2i 0.237 0.759 0.741
F 2i 0.351 0.329 0.476
F 2i 0.583 0.549 0.141
F 2i 0.000 0.470 0.298
F 2i 0.610 0.093 0.194
F 2i 0.034 0.183 0.090
F 2i 0.048 0.792 0.401
Si has 6 F at 1.68–1.69 Å; Se has 3 F at 1.68 Å.

The lowest states of the two searches for SiSeF8, in the potential:
group  atoms  Å³/atom  meV/atom
P1        20    14.99       0.0
P1        20    14.91       0.2
P1        20    15.02       0.5
P1        20    15.49       1.6
P1        20    15.59       2.1
P1        20    14.97       2.3
P21       20    14.81      12.3
P21       20    15.20      13.3
P21       20    15.44      13.4
P21       20    15.32      14.6
P21       20    15.16      14.7
P-1       20    14.72      14.7

The lowest of them:
P1; a 5.282, b 5.661, c 11.191, α 90.6, β 90.6, γ 116.3
Si 0.998 0.246 0.500
Si 0.005 0.389 0.000
Se 0.289 0.882 0.335
Se 0.708 0.611 0.664
F 0.500 0.142 0.255
F 0.546 0.791 0.711
F 0.951 0.728 0.776
F 0.045 0.760 0.225
F 0.937 0.351 0.633
F 0.452 0.702 0.289
F 0.958 0.491 0.432
F 0.040 0.001 0.568
F 0.651 0.048 0.482
F 0.733 0.428 0.011
F 0.040 0.247 0.113
F 0.981 0.218 0.888
F 0.495 0.350 0.743
F 0.266 0.662 0.990
F 0.346 0.444 0.518
F 0.060 0.141 0.367
Si has 4 or 6 F at 1.55–1.69 Å; Se has 3 F at 1.67–1.68 Å.

The lowest states of the two searches for YSeF7, in the potential:
group  atoms  Å³/atom  meV/atom
P21       18    14.85       0.0
P21       18    14.84       0.0
P21       18    15.12       0.8
P21       18    15.12       0.8
P1        18    16.07      11.5
P1        18    16.06      11.5
P1        18    15.52      13.5
P1        18    15.51      13.5
P1        18    16.22      13.6
P1        18    16.26      13.7
P1        18    16.23      14.0
P21/m     18    13.42      14.2

The lowest of them:
P21; a 5.327, b 5.709, c 8.875, α 90.0, β 98.1, γ 90.0
Y 2a 0.211 0.858 0.023
Se 2a 0.767 0.715 0.357
F 2a 0.547 0.665 0.986
F 2a 0.546 0.343 0.740
F 2a 0.382 0.214 0.488
F 2a 0.031 0.594 0.863
F 2a 0.992 0.098 0.850
F 2a 0.986 0.058 0.535
F 2a 0.357 0.957 0.709
Y has 7 F at 2.17–2.31 Å; Se has 4 F at 1.68–1.91 Å.

The lowest states of the two searches for YSe2F11, in the potential:
group  atoms  Å³/atom  meV/atom
P1        28    15.08       0.0
P1        28    16.00       0.4
P1        28    15.73       0.6
P1        56    15.93       0.7
P1        56    15.42       1.4
P1        56    15.35       2.1
Cc        28    15.32       2.7
P1        28    15.46       3.5
P1        28    15.11       6.7
P1        28    15.64       7.2
P1        56    15.73       7.3
P1        56    15.46       7.4

The lowest of them:
P1; a 5.308, b 5.691, c 14.013, α 88.6, β 86.3, γ 89.6
Y 0.422 0.976 0.490
Y 0.003 0.475 0.521
Se 0.482 0.329 0.728
Se 0.932 0.823 0.281
Se 0.483 0.353 0.106
Se 0.005 0.637 0.908
F 0.756 0.807 0.186
F 0.814 0.574 0.333
F 0.241 0.190 0.796
F 0.603 0.067 0.695
F 0.166 0.220 0.419
F 0.639 0.962 0.342
F 0.198 0.724 0.410
F 0.661 0.286 0.499
F 0.224 0.205 0.600
F 0.767 0.790 0.517
F 0.269 0.701 0.590
F 0.803 0.453 0.670
F 0.223 0.357 0.026
F 0.317 0.144 0.169
F 0.627 0.174 0.026
F 0.738 0.289 0.178
F 0.854 0.833 0.841
F 0.733 0.653 0.993
F 0.277 0.679 0.825
F 0.140 0.830 0.977
F 0.642 0.336 0.829
F 0.159 0.650 0.218
Y has 7 F at 2.16–2.31 Å; Se has 4 F at 1.68–1.97 Å.

The lowest states of the two searches for Y2SeF10, in the potential:
group  atoms  Å³/atom  meV/atom
P1        26    13.99       0.0
P1        26    13.99       0.0
P1        26    14.20       3.0
P1        26    14.19       3.1
P1        26    14.21       3.6
P1        26    14.21       3.6
P1        26    14.45       4.4
P1        26    14.44       4.4
P21       26    14.49       5.6
P1        26    14.50       5.6
P21       26    14.40       7.2
P1        26    14.76       7.9

The lowest of them:
P1; a 5.035, b 5.887, c 12.391, α 84.4, β 84.2, γ 89.5
Y 0.496 0.116 0.364
Y 0.511 0.783 0.634
Y 0.929 0.276 0.642
Y 0.079 0.614 0.356
Se 0.680 0.817 0.094
Se 0.346 0.352 0.891
F 0.757 0.070 0.137
F 0.119 0.333 0.000
F 0.070 0.236 0.821
F 0.278 0.355 0.260
F 0.714 0.528 0.740
F 0.345 0.794 0.465
F 0.390 0.850 0.260
F 0.623 0.041 0.737
F 0.914 0.842 0.987
F 0.245 0.614 0.843
F 0.955 0.699 0.173
F 0.122 0.944 0.651
F 0.461 0.976 0.011
F 0.555 0.489 0.972
F 0.882 0.945 0.350
F 0.661 0.104 0.531
F 0.831 0.599 0.532
F 0.713 0.433 0.348
F 0.297 0.462 0.643
F 0.174 0.292 0.467
Y has 7 or 8 F at 2.15–2.41 Å; Se has 4 F at 1.67–1.88 Å.

The lowest states of the two searches for YSe3F15, in the potential:
group  atoms  Å³/atom  meV/atom
P1        38    14.55       0.0
P1        38    14.85       1.6
P1        38    14.76       2.9
P1        38    14.12       3.7
P1        38    14.83       3.8
P1        38    14.45       3.8
P1        38    14.93       4.2
P1        38    14.46       4.4
P1        38    14.21       4.5
P1        38    14.41       4.5
P1        38    14.20       4.6
P1        38    14.39       4.8

The lowest of them:
P1; a 4.403, b 8.132, c 15.471, α 92.6, β 91.8, γ 90.3
Y 0.552 0.100 0.984
Y 0.547 0.564 0.988
Se 0.519 0.872 0.502
Se 0.236 0.872 0.766
Se 0.509 0.401 0.760
Se 0.474 0.860 0.204
Se 0.205 0.355 0.456
Se 0.678 0.376 0.228
F 0.368 0.892 0.612
F 0.050 0.107 0.981
F 0.485 0.024 0.839
F 0.884 0.438 0.777
F 0.121 0.340 0.561
F 0.741 0.724 0.541
F 0.051 0.846 0.858
F 0.473 0.601 0.836
F 0.947 0.757 0.713
F 0.608 0.245 0.687
F 0.556 0.830 0.979
F 0.477 0.533 0.679
F 0.589 0.042 0.124
F 0.225 0.575 0.474
F 0.055 0.044 0.740
F 0.584 0.645 0.127
F 0.584 0.361 0.477
F 0.393 0.373 0.316
F 0.833 0.531 0.291
F 0.519 0.336 0.058
F 0.046 0.562 0.979
F 0.303 0.722 0.268
F 0.733 0.858 0.406
F 0.168 0.849 0.136
F 0.834 0.219 0.281
F 0.252 0.134 0.449
F 0.009 0.379 0.168
F 0.750 0.028 0.536
F 0.584 0.325 0.901
F 0.312 0.016 0.264
Y has 7 F at 2.18–2.39 Å; Se has 3 or 4 F at 1.68–1.97 Å.
